# More states and competing phases in DFT: CrGaS3O12

DFT here is VASP in r²SCAN+rVV10.

F2, as DFT relaxed it:
P1; a 7.911, b 8.068, c 8.624, α 117.3, β 90.4, γ 119.0
Cr 0.534 0.055 0.569
Cr 0.335 0.642 0.956
Ga 0.043 0.073 0.061
Ga 0.828 0.627 0.437
S 0.532 0.474 0.662
S 0.714 0.125 0.243
S 0.437 0.558 0.261
S 0.220 0.837 0.746
S 0.122 0.815 0.232
S 0.935 0.133 0.753
O 0.846 0.038 0.190
O 0.541 0.326 0.716
O 0.221 0.383 0.211
O 0.430 0.969 0.748
O 0.695 0.151 0.421
O 0.543 0.656 0.833
O 0.486 0.753 0.437
O 0.172 0.995 0.875
O 0.888 0.078 0.897
O 0.284 0.951 0.402
O 0.138 0.956 0.161
O 0.804 0.208 0.732
O 0.732 0.586 0.628
O 0.514 0.970 0.105
O 0.895 0.939 0.580
O 0.137 0.633 0.094
O 0.149 0.312 0.808
O 0.923 0.716 0.262
O 0.192 0.676 0.795
O 0.560 0.474 0.278
O 0.807 0.343 0.261
O 0.361 0.365 0.514
O 0.088 0.711 0.559
O 0.478 0.613 0.120
Cr has 6 O at 1.93–1.99 Å; Ga has 5 or 6 O at 1.87–2.01 Å; S has 4 O at 1.42–1.50 Å.

The relaxation of F2 on the coarser k-mesh, printed by the script:
step   energy/eV  volume/Å³  force/(eV/Å)  pressure/GPa  cycles
   1  -297.29792    409.335        0.3455         1.835      27
   2    -297.284    401.201        0.3493         2.727      13
   3  -297.33835    409.203        0.0892        -0.515      17
   4  -297.33088    408.239        0.1146        -0.326      13
   5  -297.34188     408.43         0.058         0.157      14
   6  -297.34292    408.474        0.0379         0.045      13

VASP's OSZICAR for F2, on the final 4×4×3 k-mesh:
       N       E                     dE             d eps       ncg     rms          rms(c)
DAV:   1     0.493737424911E+04    0.49374E+04   -0.11256E+05 16992   0.198E+03
DAV:   2     0.553217595190E+03   -0.43842E+04   -0.41439E+04 20884   0.998E+02
DAV:   3    -0.326210960443E+03   -0.87943E+03   -0.83139E+03 29016   0.440E+02
DAV:   4    -0.408782722099E+03   -0.82572E+02   -0.80623E+02 31888   0.175E+02
DAV:   5    -0.412890233318E+03   -0.41075E+01   -0.39113E+01 30360   0.328E+01
DAV:   6    -0.413363723359E+03   -0.47349E+00   -0.44983E+00 31928   0.101E+01    0.509E+01
DAV:   7    -0.301826079207E+03    0.11154E+03   -0.13283E+02 30176   0.663E+01    0.281E+01
DAV:   8    -0.297822818797E+03    0.40033E+01   -0.17953E+01 30688   0.266E+01    0.192E+01
DAV:   9    -0.296721112352E+03    0.11017E+01   -0.10289E+01 31552   0.194E+01    0.108E+01
DAV:  10    -0.297223672269E+03   -0.50256E+00   -0.15612E+00 30528   0.103E+01    0.484E+00
DAV:  11    -0.297331136829E+03   -0.10746E+00   -0.28089E-01 29920   0.426E+00    0.153E+00
DAV:  12    -0.297341812346E+03   -0.10676E-01   -0.87574E-02 30520   0.330E+00    0.744E-01
DAV:  13    -0.297342986085E+03   -0.11737E-02   -0.11535E-02 30816   0.669E-01    0.568E-01
DAV:  14    -0.297343671657E+03   -0.68557E-03   -0.32220E-03 31240   0.530E-01    0.470E-01
DAV:  15    -0.297343565177E+03    0.10648E-03   -0.14654E-03 30992   0.259E-01    0.198E-01
DAV:  16    -0.297343470842E+03    0.94335E-04   -0.45949E-04 29328   0.136E-01    0.144E-01
DAV:  17    -0.297343294238E+03    0.17660E-03   -0.19318E-04 28152   0.742E-02    0.741E-02
DAV:  18    -0.297343228936E+03    0.65302E-04   -0.57935E-05 21856   0.556E-02    0.342E-02
DAV:  19    -0.297343195598E+03    0.33338E-04   -0.17237E-05 15416   0.403E-02    0.111E-02
DAV:  20    -0.297343183349E+03    0.12249E-04   -0.69036E-06 14088   0.414E-02    0.343E-03
DAV:  21    -0.297343189417E+03   -0.60672E-05   -0.49700E-06 14256   0.277E-02
   1 F= -.29734319E+03 E0= -.29734319E+03  d E =-.801933E-48  mag=     6.0000

F3, as DFT relaxed it:
R-3; a 8.172, b 8.172, c 22.101, α 90.0, β 90.0, γ 120.0
Cr 3b 0.333 0.667 0.167
Cr 3a 0.000 0.000 0.000
Ga 6c 0.000 0.000 0.296
S 18f 0.618 0.651 0.264
O 18f 0.161 0.939 0.246
O 18f 0.133 0.475 0.320
O 18f 0.186 0.755 0.119
O 18f 0.971 0.807 0.059
Cr has 6 O at 1.97–1.98 Å; Ga has 6 O at 1.96 Å; S has 4 O at 1.46–1.48 Å.

The relaxation of F3 on the coarser k-mesh, printed by the script:
step   energy/eV  volume/Å³  force/(eV/Å)  pressure/GPa  cycles
   1  -297.13989    428.729        0.3232         1.809      28
   2  -297.14439    420.212        0.2989         2.306      11
   3  -297.19047    426.102        0.0448        -0.315      17
   4  -297.19202    426.109        0.0087        -0.063      14

VASP's OSZICAR for F3, on the final 4×4×3 k-mesh:
       N       E                     dE             d eps       ncg     rms          rms(c)
DAV:   1     0.484753163186E+04    0.48475E+04   -0.11280E+05 13808   0.194E+03
DAV:   2     0.561791619621E+03   -0.42857E+04   -0.40478E+04 16972   0.978E+02
DAV:   3    -0.323124450109E+03   -0.88492E+03   -0.83490E+03 23452   0.434E+02
DAV:   4    -0.408014573488E+03   -0.84890E+02   -0.83136E+02 25640   0.175E+02
DAV:   5    -0.412352304020E+03   -0.43377E+01   -0.40437E+01 24608   0.340E+01
DAV:   6    -0.412885711961E+03   -0.53341E+00   -0.50596E+00 25616   0.104E+01    0.512E+01
DAV:   7    -0.301446657671E+03    0.11144E+03   -0.13242E+02 24384   0.643E+01    0.281E+01
DAV:   8    -0.297573347686E+03    0.38733E+01   -0.17828E+01 25024   0.262E+01    0.191E+01
DAV:   9    -0.296533780294E+03    0.10396E+01   -0.10176E+01 24764   0.187E+01    0.108E+01
DAV:  10    -0.297059295098E+03   -0.52551E+00   -0.16329E+00 24752   0.104E+01    0.493E+00
DAV:  11    -0.297179464946E+03   -0.12017E+00   -0.22403E-01 24096   0.397E+00    0.154E+00
DAV:  12    -0.297191852248E+03   -0.12387E-01   -0.78412E-02 24608   0.307E+00    0.725E-01
DAV:  13    -0.297192956703E+03   -0.11045E-02   -0.95708E-03 24480   0.610E-01    0.552E-01
DAV:  14    -0.297193875105E+03   -0.91840E-03   -0.27684E-03 25256   0.468E-01    0.426E-01
DAV:  15    -0.297193744291E+03    0.13081E-03   -0.14145E-03 24920   0.254E-01    0.156E-01
DAV:  16    -0.297193649988E+03    0.94303E-04   -0.36636E-04 24272   0.143E-01    0.115E-01
DAV:  17    -0.297193427273E+03    0.22271E-03   -0.22097E-04 22844   0.800E-02    0.352E-02
DAV:  18    -0.297193461624E+03   -0.34350E-04   -0.74345E-05 19104   0.669E-02    0.395E-02
DAV:  19    -0.297193312652E+03    0.14897E-03   -0.29920E-05 15064   0.364E-02    0.358E-02
DAV:  20    -0.297193440097E+03   -0.12745E-03   -0.70948E-06 11528   0.397E-02    0.474E-02
DAV:  21    -0.297193425459E+03    0.14638E-04   -0.37697E-06 11360   0.256E-02    0.373E-02
DAV:  22    -0.297193453448E+03   -0.27989E-04   -0.26538E-06 11072   0.243E-02    0.559E-02
DAV:  23    -0.297193433623E+03    0.19825E-04   -0.23244E-06 11024   0.182E-02    0.422E-02
DAV:  24    -0.297193402295E+03    0.31328E-04   -0.16806E-06 10968   0.179E-02    0.203E-02
DAV:  25    -0.297193400329E+03    0.19662E-05   -0.12420E-06 10840   0.149E-02
   1 F= -.29719340E+03 E0= -.29719340E+03  d E =-.456012E-19  mag=     6.0000

S13, as DFT relaxed it:
P1; a 7.947, b 7.995, c 8.869, α 63.9, β 89.3, γ 60.3
Cr 0.833 0.356 0.463
Cr 0.335 0.361 0.966
Ga 0.013 0.984 0.059
Ga 0.619 0.773 0.878
S 0.046 0.527 0.181
S 0.704 0.175 0.257
S 0.462 0.842 0.175
S 0.930 0.443 0.787
S 0.196 0.877 0.764
S 0.611 0.202 0.746
O 0.800 0.051 0.881
O 0.899 0.303 0.948
O 0.151 0.983 0.872
O 0.520 0.076 0.751
O 0.405 0.800 0.749
O 0.794 0.675 0.749
O 0.258 0.913 0.197
O 0.123 0.667 0.166
O 0.870 0.997 0.229
O 0.487 0.031 0.091
O 0.547 0.349 0.086
O 0.028 0.426 0.359
O 0.192 0.349 0.149
O 0.789 0.294 0.284
O 0.500 0.736 0.065
O 0.630 0.081 0.394
O 0.850 0.661 0.056
O 0.610 0.678 0.344
O 0.138 0.381 0.812
O 0.171 0.688 0.840
O 0.468 0.385 0.774
O 0.057 0.038 0.590
O 0.876 0.427 0.641
O 0.639 0.295 0.572
Cr has 6 O at 1.93–2.01 Å; Ga has 5 or 6 O at 1.86–2.01 Å; S has 4 O at 1.42–1.51 Å.

The relaxation of S13 on the coarser k-mesh, printed by the script:
step   energy/eV  volume/Å³  force/(eV/Å)  pressure/GPa  cycles
   1  -297.08397    426.235         0.355         1.784      23
   2  -297.07837    417.762        0.3545         2.518      11
   3  -297.12775    424.387        0.1386        -0.487      15
   4  -297.12823    424.891        0.0792        -0.197      15
   5  -297.13362    424.409        0.0383         0.131      13
   6  -297.13389    424.278        0.0388        -0.062      13

VASP's OSZICAR for S13, on the final 4×4×3 k-mesh:
       N       E                     dE             d eps       ncg     rms          rms(c)
DAV:   1     0.488732238877E+04    0.48873E+04   -0.11226E+05 17064   0.195E+03
DAV:   2     0.558273044743E+03   -0.43290E+04   -0.40920E+04 21048   0.985E+02
DAV:   3    -0.323815247752E+03   -0.88209E+03   -0.83366E+03 29052   0.437E+02
DAV:   4    -0.408188008472E+03   -0.84373E+02   -0.82462E+02 31832   0.176E+02
DAV:   5    -0.412479051229E+03   -0.42910E+01   -0.40567E+01 30712   0.335E+01
DAV:   6    -0.412975590141E+03   -0.49654E+00   -0.47535E+00 31800   0.101E+01    0.511E+01
DAV:   7    -0.301447982339E+03    0.11153E+03   -0.13313E+02 30136   0.655E+01    0.281E+01
DAV:   8    -0.297539462701E+03    0.39085E+01   -0.17612E+01 30832   0.263E+01    0.191E+01
DAV:   9    -0.296474888784E+03    0.10646E+01   -0.10355E+01 31496   0.188E+01    0.108E+01
DAV:  10    -0.297010226985E+03   -0.53534E+00   -0.15823E+00 30416   0.105E+01    0.477E+00
DAV:  11    -0.297122218974E+03   -0.11199E+00   -0.24629E-01 29688   0.402E+00    0.156E+00
DAV:  12    -0.297133514940E+03   -0.11296E-01   -0.89792E-02 30640   0.338E+00    0.766E-01
DAV:  13    -0.297134319313E+03   -0.80437E-03   -0.11110E-02 30752   0.657E-01    0.604E-01
DAV:  14    -0.297135122984E+03   -0.80367E-03   -0.32990E-03 31752   0.536E-01    0.490E-01
DAV:  15    -0.297134893374E+03    0.22961E-03   -0.16360E-03 30736   0.276E-01    0.184E-01
DAV:  16    -0.297134815270E+03    0.78104E-04   -0.46147E-04 29568   0.141E-01    0.143E-01
DAV:  17    -0.297134570303E+03    0.24497E-03   -0.25566E-04 28648   0.849E-02    0.474E-02
DAV:  18    -0.297134613499E+03   -0.43196E-04   -0.93852E-05 25288   0.644E-02    0.512E-02
DAV:  19    -0.297134493722E+03    0.11978E-03   -0.29254E-05 18128   0.358E-02    0.226E-02
DAV:  20    -0.297134578593E+03   -0.84871E-04   -0.78159E-06 14248   0.418E-02    0.397E-02
DAV:  21    -0.297134549801E+03    0.28792E-04   -0.39125E-06 14240   0.257E-02    0.183E-02
DAV:  22    -0.297134572094E+03   -0.22292E-04   -0.26154E-06 14136   0.246E-02    0.335E-02
DAV:  23    -0.297134551246E+03    0.20848E-04   -0.20406E-06 14196   0.190E-02    0.177E-02
DAV:  24    -0.297134539245E+03    0.12001E-04   -0.16977E-06 13760   0.191E-02    0.835E-03
DAV:  25    -0.297134540346E+03   -0.11011E-05   -0.14338E-06 13744   0.150E-02
   1 F= -.29713454E+03 E0= -.29713454E+03  d E =-.430646E-29  mag=     6.0000

S20, as DFT relaxed it:
P1; a 7.838, b 7.888, c 8.712, α 90.9, β 116.3, γ 119.2
Cr 0.020 0.028 0.071
Cr 0.616 0.817 0.457
Ga 0.027 0.531 0.599
Ga 0.612 0.319 0.965
S 0.141 0.198 0.654
S 0.531 0.130 0.260
S 0.838 0.706 0.272
S 0.519 0.915 0.769
S 0.101 0.384 0.158
S 0.826 0.638 0.774
O 0.352 0.165 0.224
O 0.185 0.406 0.644
O 0.981 0.825 0.201
O 0.304 0.790 0.768
O 0.740 0.290 0.421
O 0.905 0.071 0.623
O 0.989 0.686 0.439
O 0.690 0.891 0.914
O 0.008 0.842 0.901
O 0.332 0.551 0.288
O 0.024 0.211 0.233
O 0.930 0.525 0.762
O 0.184 0.120 0.537
O 0.565 0.128 0.107
O 0.707 0.649 0.592
O 0.949 0.458 0.108
O 0.662 0.519 0.828
O 0.086 0.289 0.000
O 0.591 0.129 0.800
O 0.741 0.810 0.309
O 0.466 0.931 0.292
O 0.294 0.224 0.844
O 0.478 0.838 0.594
O 0.646 0.506 0.143
Cr has 6 O at 1.95–2.03 Å; Ga has 5 or 6 O at 1.85–1.99 Å; S has 4 O at 1.42–1.52 Å.

The relaxation of S20 on the coarser k-mesh, printed by the script:
step   energy/eV  volume/Å³  force/(eV/Å)  pressure/GPa  cycles
   1  -297.08727    403.354        0.3505         1.807      20
   2  -297.06978    395.337        0.3635         2.869      13
   3   -297.1281    403.145         0.075        -0.451      18
   4  -297.12514    402.201        0.0942        -0.097      11
   5  -297.13064    402.727        0.0352         0.045      13

VASP's OSZICAR for S20, on the final 4×4×3 k-mesh:
       N       E                     dE             d eps       ncg     rms          rms(c)
DAV:   1     0.488074498643E+04    0.48807E+04   -0.11428E+05 18088   0.200E+03
DAV:   2     0.560210694846E+03   -0.43205E+04   -0.40739E+04 21456   0.997E+02
DAV:   3    -0.324370724389E+03   -0.88458E+03   -0.83431E+03 29128   0.445E+02
DAV:   4    -0.407960886706E+03   -0.83590E+02   -0.81693E+02 31888   0.175E+02
DAV:   5    -0.412150014739E+03   -0.41891E+01   -0.39982E+01 30640   0.331E+01
DAV:   6    -0.412625350856E+03   -0.47534E+00   -0.44672E+00 31976   0.101E+01    0.497E+01
DAV:   7    -0.301691799145E+03    0.11093E+03   -0.11043E+02 30200   0.653E+01    0.277E+01
DAV:   8    -0.297389681896E+03    0.43021E+01   -0.18793E+01 30592   0.266E+01    0.186E+01
DAV:   9    -0.296526322834E+03    0.86336E+00   -0.91232E+00 31968   0.177E+01    0.108E+01
DAV:  10    -0.297021187636E+03   -0.49486E+00   -0.14183E+00 30264   0.105E+01    0.458E+00
DAV:  11    -0.297125760272E+03   -0.10457E+00   -0.26884E-01 29392   0.389E+00    0.143E+00
DAV:  12    -0.297129909930E+03   -0.41497E-02   -0.93972E-02 30888   0.340E+00    0.790E-01
DAV:  13    -0.297131170040E+03   -0.12601E-02   -0.13043E-02 30576   0.760E-01    0.559E-01
DAV:  14    -0.297132055289E+03   -0.88525E-03   -0.35227E-03 31224   0.461E-01    0.474E-01
DAV:  15    -0.297131912620E+03    0.14267E-03   -0.13078E-03 31720   0.226E-01    0.234E-01
DAV:  16    -0.297131865183E+03    0.47438E-04   -0.48198E-04 30040   0.145E-01    0.199E-01
DAV:  17    -0.297131662842E+03    0.20234E-03   -0.18450E-04 27488   0.616E-02    0.112E-01
DAV:  18    -0.297131565291E+03    0.97551E-04   -0.72152E-05 23456   0.621E-02    0.612E-02
DAV:  19    -0.297131459464E+03    0.10583E-03   -0.25232E-05 17256   0.472E-02    0.829E-03
DAV:  20    -0.297131475138E+03   -0.15675E-04   -0.72628E-06 14312   0.388E-02    0.142E-02
DAV:  21    -0.297131441135E+03    0.34004E-04   -0.52071E-06 14288   0.281E-02    0.101E-02
DAV:  22    -0.297131479719E+03   -0.38584E-04   -0.33992E-06 14048   0.294E-02    0.175E-02
DAV:  23    -0.297131468389E+03    0.11330E-04   -0.27801E-06 14080   0.182E-02    0.104E-02
DAV:  24    -0.297131460276E+03    0.81130E-05   -0.23185E-06 13672   0.237E-02
   1 F= -.29713146E+03 E0= -.29713146E+03  d E =-.148879E-46  mag=     6.0000

S124, as DFT relaxed it:
P-1; a 7.598, b 7.688, c 7.968, α 67.5, β 68.0, γ 61.9
Cr 2i 0.172 0.173 0.172
Ga 1h 0.500 0.500 0.500
Ga 1a 0.000 0.000 0.000
S 2i 0.566 0.264 0.906
S 2i 0.107 0.390 0.745
S 2i 0.767 0.063 0.413
O 2i 0.042 0.604 0.325
O 2i 0.624 0.698 0.944
O 2i 0.606 0.089 0.843
O 2i 0.262 0.776 0.021
O 2i 0.864 0.799 0.079
O 2i 0.832 0.881 0.566
O 2i 0.384 0.928 0.656
O 2i 0.052 0.563 0.818
O 2i 0.726 0.243 0.468
O 2i 0.033 0.957 0.753
O 2i 0.312 0.354 0.616
O 2i 0.459 0.553 0.250
Cr has 6 O at 1.94–2.03 Å; Ga has 6 O at 1.94–2.03 Å; S has 4 O at 1.41–1.58 Å.

The relaxation of S124 on the coarser k-mesh, printed by the script:
step   energy/eV  volume/Å³  force/(eV/Å)  pressure/GPa  cycles
   1    -296.595    369.007        0.3778         2.068      25
   2  -296.58414    361.667        0.3332         2.895      14
   3  -296.63583    369.702        0.1136        -0.639      16
   4  -296.63996    368.144        0.0749        -0.015      12
   5   -296.6415    368.261        0.0342         0.091      13

VASP's OSZICAR for S124, on the final 4×4×3 k-mesh:
       N       E                     dE             d eps       ncg     rms          rms(c)
DAV:   1     0.508746742089E+04    0.50875E+04   -0.11380E+05 16944   0.203E+03
DAV:   2     0.579443427934E+03   -0.45080E+04   -0.42651E+04 20544   0.103E+03
DAV:   3    -0.320194272810E+03   -0.89964E+03   -0.84512E+03 29024   0.450E+02
DAV:   4    -0.406985779174E+03   -0.86792E+02   -0.84705E+02 31896   0.178E+02
DAV:   5    -0.411593368291E+03   -0.46076E+01   -0.43841E+01 30752   0.338E+01
DAV:   6    -0.412150256584E+03   -0.55689E+00   -0.52893E+00 31960   0.110E+01    0.502E+01
DAV:   7    -0.301201378633E+03    0.11095E+03   -0.11049E+02 30272   0.652E+01    0.277E+01
DAV:   8    -0.297104386559E+03    0.40970E+01   -0.17044E+01 30688   0.250E+01    0.188E+01
DAV:   9    -0.296098451639E+03    0.10059E+01   -0.91230E+00 31824   0.179E+01    0.107E+01
DAV:  10    -0.296556913579E+03   -0.45846E+00   -0.14592E+00 30296   0.101E+01    0.438E+00
DAV:  11    -0.296635878132E+03   -0.78965E-01   -0.23650E-01 28928   0.373E+00    0.144E+00
DAV:  12    -0.296641313624E+03   -0.54355E-02   -0.94141E-02 31176   0.336E+00    0.745E-01
DAV:  13    -0.296641901684E+03   -0.58806E-03   -0.12629E-02 30152   0.651E-01    0.571E-01
DAV:  14    -0.296642618602E+03   -0.71692E-03   -0.37300E-03 31720   0.523E-01    0.435E-01
DAV:  15    -0.296642356855E+03    0.26175E-03   -0.17924E-03 31088   0.311E-01    0.203E-01
DAV:  16    -0.296642280155E+03    0.76700E-04   -0.66720E-04 28520   0.172E-01    0.136E-01
DAV:  17    -0.296641995235E+03    0.28492E-03   -0.30470E-04 29776   0.806E-02    0.436E-02
DAV:  18    -0.296642035620E+03   -0.40385E-04   -0.18702E-04 27840   0.958E-02    0.619E-02
DAV:  19    -0.296641904652E+03    0.13097E-03   -0.25837E-05 17536   0.305E-02    0.249E-02
DAV:  20    -0.296642043327E+03   -0.13868E-03   -0.75432E-06 14168   0.406E-02    0.689E-02
DAV:  21    -0.296641964684E+03    0.78643E-04   -0.47288E-06 14328   0.252E-02    0.156E-02
DAV:  22    -0.296641999619E+03   -0.34935E-04   -0.27478E-06 14152   0.282E-02    0.401E-02
DAV:  23    -0.296641970856E+03    0.28764E-04   -0.22238E-06 14148   0.155E-02    0.227E-02
DAV:  24    -0.296641992267E+03   -0.21412E-04   -0.17226E-06 13848   0.211E-02    0.378E-02
DAV:  25    -0.296641956251E+03    0.36016E-04   -0.16654E-06 13632   0.129E-02    0.167E-02
DAV:  26    -0.296641955530E+03    0.72042E-06   -0.14420E-06 13208   0.186E-02
   1 F= -.29664196E+03 E0= -.29664196E+03  d E =-.430689E-23  mag=     6.0000

S6, as DFT relaxed it:
R3c; a 8.424, b 8.424, c 20.688, α 90.0, β 90.0, γ 120.0
Cr 6a 0.000 0.000 0.309
Ga 6a 0.000 0.000 0.091
S 18b 0.002 0.708 0.200
O 18b 0.192 0.027 0.033
O 18b 0.686 0.162 0.201
O 18b 0.475 0.133 0.093
O 18b 0.190 0.199 0.142
Cr has 6 O at 1.95–1.96 Å; Ga has 6 O at 1.94–1.95 Å; S has 4 O at 1.47 Å.

The relaxation of S6 on the coarser k-mesh, printed by the script:
step   energy/eV  volume/Å³  force/(eV/Å)  pressure/GPa  cycles
   1  -297.34656    426.559          0.34         1.798      22
   2   -297.3547    420.137        0.2939         2.314      11
   3  -297.37722    421.275        0.1793        -0.717      14
   4  -297.39395    427.388        0.0899         -0.76      17
   5  -297.40015    423.475        0.0349         0.301      10
   6    -297.402    423.779        0.0091         0.056      13

VASP's OSZICAR for S6, on the final 4×4×4 k-mesh:
       N       E                     dE             d eps       ncg     rms          rms(c)
DAV:   1     0.491620191693E+04    0.49162E+04   -0.11353E+05  8488   0.194E+03
DAV:   2     0.561843105527E+03   -0.43544E+04   -0.41156E+04 10480   0.987E+02
DAV:   3    -0.324747734801E+03   -0.88659E+03   -0.83795E+03 14508   0.437E+02
DAV:   4    -0.408837247621E+03   -0.84090E+02   -0.82186E+02 15944   0.175E+02
DAV:   5    -0.412971902702E+03   -0.41347E+01   -0.39369E+01 15232   0.320E+01
DAV:   6    -0.413442003536E+03   -0.47010E+00   -0.45469E+00 15904   0.999E+00    0.482E+01
DAV:   7    -0.302812298566E+03    0.11063E+03   -0.91125E+01 14984   0.616E+01    0.277E+01
DAV:   8    -0.297309411034E+03    0.55029E+01   -0.22197E+01 15616   0.291E+01    0.180E+01
DAV:   9    -0.296759715256E+03    0.54970E+00   -0.78831E+00 15608   0.158E+01    0.110E+01
DAV:  10    -0.297309657902E+03   -0.54994E+00   -0.13508E+00 15000   0.125E+01    0.394E+00
DAV:  11    -0.297402919316E+03   -0.93261E-01   -0.18513E-01 14664   0.301E+00    0.142E+00
DAV:  12    -0.297399010100E+03    0.39092E-02   -0.10058E-01 15440   0.389E+00    0.752E-01
DAV:  13    -0.297399993377E+03   -0.98328E-03   -0.13355E-02 14912   0.824E-01    0.475E-01
DAV:  14    -0.297400988538E+03   -0.99516E-03   -0.31321E-03 15472   0.296E-01    0.389E-01
DAV:  15    -0.297401059912E+03   -0.71374E-04   -0.73210E-04 15568   0.162E-01    0.249E-01
DAV:  16    -0.297400893868E+03    0.16604E-03   -0.45833E-04 15104   0.170E-01    0.131E-01
DAV:  17    -0.297400701762E+03    0.19211E-03   -0.16336E-04 12064   0.136E-01    0.302E-02
DAV:  18    -0.297400671002E+03    0.30760E-04   -0.95940E-05 11632   0.490E-02    0.241E-02
DAV:  19    -0.297400650214E+03    0.20788E-04   -0.11760E-05  7764   0.343E-02    0.157E-02
DAV:  20    -0.297400656011E+03   -0.57972E-05   -0.79621E-06  7096   0.358E-02
   1 F= -.29740066E+03 E0= -.29740066E+03  d E =-.855682E-20  mag=     6.0000

Cr2O3, as DFT relaxed it:
R-3c; a 4.989, b 4.989, c 13.483, α 90.0, β 90.0, γ 120.0
Cr 12c 0.667 0.333 0.183
O 18e 0.968 0.635 0.083
Cr has 6 O at 1.97–2.02 Å.

The relaxation of Cr2O3 on the coarser k-mesh, printed by the script:
step   energy/eV  volume/Å³  force/(eV/Å)  pressure/GPa  cycles
   1  -125.20047     97.731         0.041        -2.183      20
   2  -125.20752     96.862         0.002         0.048      12

VASP's OSZICAR for Cr2O3, on the final 6×6×5 k-mesh:
       N       E                     dE             d eps       ncg     rms          rms(c)
DAV:   1     0.262014590290E+04    0.26201E+04   -0.46085E+04 17496   0.254E+03
DAV:   2     0.313945254536E+03   -0.23062E+04   -0.22123E+04 18536   0.123E+03
DAV:   3    -0.112412823121E+03   -0.42636E+03   -0.38889E+03 26088   0.647E+02
DAV:   4    -0.176293070369E+03   -0.63880E+02   -0.58366E+02 27296   0.270E+02
DAV:   5    -0.183429875734E+03   -0.71368E+01   -0.67294E+01 27408   0.871E+01
DAV:   6    -0.184314803498E+03   -0.88493E+00   -0.83574E+00 27376   0.275E+01    0.397E+01
DAV:   7    -0.126595461738E+03    0.57719E+02   -0.48602E+01 23544   0.126E+02    0.211E+01
DAV:   8    -0.124658445847E+03    0.19370E+01   -0.32860E+01 26400   0.821E+01    0.165E+01
DAV:   9    -0.124946204888E+03   -0.28776E+00   -0.22139E+00 26336   0.337E+01    0.139E+01
DAV:  10    -0.124740720244E+03    0.20548E+00   -0.32015E+00 27744   0.235E+01    0.843E+00
DAV:  11    -0.125186713879E+03   -0.44599E+00   -0.60008E-01 27104   0.147E+01    0.193E+00
DAV:  12    -0.125204193549E+03   -0.17480E-01   -0.23682E-01 28160   0.803E+00    0.713E-01
DAV:  13    -0.125205159195E+03   -0.96565E-03   -0.14523E-02 26944   0.229E+00    0.452E-01
DAV:  14    -0.125206910814E+03   -0.17516E-02   -0.21843E-03 28128   0.757E-01    0.130E-01
DAV:  15    -0.125207086922E+03   -0.17611E-03   -0.14173E-04 27360   0.201E-01    0.573E-02
DAV:  16    -0.125207090266E+03   -0.33440E-05   -0.12172E-04 25680   0.265E-01    0.486E-02
DAV:  17    -0.125207101781E+03   -0.11515E-04   -0.12713E-05 16480   0.654E-02    0.246E-02
DAV:  18    -0.125207115365E+03   -0.13584E-04   -0.15745E-05 15416   0.545E-02    0.749E-03
DAV:  19    -0.125207118925E+03   -0.35599E-05   -0.43018E-06 10856   0.344E-02    0.618E-03
DAV:  20    -0.125207115855E+03    0.30704E-05   -0.72442E-07  9680   0.230E-02    0.475E-03
DAV:  21    -0.125207114500E+03    0.13543E-05   -0.90516E-07  9680   0.215E-02
   1 F= -.12520711E+03 E0= -.12520711E+03  d E =-.150362E-13  mag=    12.0000

Ga2O3, as DFT relaxed it:
C2/m; a 12.222, b 3.039, c 5.808, α 90.0, β 103.8, γ 90.0
Ga 4i 0.341 0.000 0.686
Ga 4i 0.409 0.500 0.205
O 4i 0.004 0.500 0.745
O 4i 0.327 0.500 0.438
O 4i 0.166 0.000 0.109
Ga has 4 or 6 O at 1.83–2.07 Å.

The relaxation of Ga2O3 on the coarser k-mesh, printed by the script:
step  energy/eV  volume/Å³  force/(eV/Å)  pressure/GPa  cycles
   1  -99.74777     105.05        0.0953        -0.408      17
   2  -99.74947    104.726        0.0122         0.022      13

VASP's OSZICAR for Ga2O3, on the final 8×4×4 k-mesh:
       N       E                     dE             d eps       ncg     rms          rms(c)
DAV:   1    -0.997614120485E+02   -0.99761E+02   -0.30247E+00  9912   0.237E+01    0.363E+00
DAV:   2    -0.997462202522E+02    0.15192E-01   -0.45329E-01  9901   0.142E+01    0.289E+00
DAV:   3    -0.997534266805E+02   -0.72064E-02   -0.11976E-01  9965   0.482E+00    0.223E+00
DAV:   4    -0.997522765516E+02    0.11501E-02   -0.33390E-02 10845   0.389E+00    0.597E-01
DAV:   5    -0.997512183914E+02    0.10582E-02   -0.89449E-03 10850   0.184E+00    0.139E-01
DAV:   6    -0.997517642633E+02   -0.54587E-03   -0.28336E-03 10056   0.416E-01    0.154E-01
DAV:   7    -0.997512888261E+02    0.47544E-03   -0.20576E-04 10426   0.202E-01    0.132E-01
DAV:   8    -0.997514506843E+02   -0.16186E-03   -0.54677E-05 10429   0.944E-02    0.755E-02
DAV:   9    -0.997514993054E+02   -0.48621E-04   -0.34409E-05  9304   0.106E-01    0.369E-02
DAV:  10    -0.997515338468E+02   -0.34541E-04   -0.81272E-06  7008   0.274E-02    0.173E-02
DAV:  11    -0.997515446838E+02   -0.10837E-04   -0.13811E-06  5772   0.352E-02    0.903E-03
DAV:  12    -0.997515434160E+02    0.12678E-05   -0.79443E-07  5855   0.233E-02
   1 F= -.99751543E+02 E0= -.99751543E+02  d E =-.266700E-24

CrGa3O6, as DFT relaxed it:
Pc; a 5.328, b 4.987, c 7.298, α 90.0, β 95.1, γ 90.0
Cr 2a 0.301 0.001 0.349
Ga 2a 0.715 0.000 0.144
Ga 2a 0.208 0.501 0.145
Ga 2a 0.791 0.502 0.355
O 2a 0.346 0.152 0.100
O 2a 0.148 0.348 0.403
O 2a 0.845 0.349 0.099
O 2a 0.650 0.153 0.403
O 2a 0.498 0.696 0.251
O 2a 0.998 0.804 0.252
Cr has 6 O at 1.97–2.01 Å; Ga has 6 O at 1.91–2.10 Å.

The relaxation of CrGa3O6 on the coarser k-mesh, printed by the script:
step   energy/eV  volume/Å³  force/(eV/Å)  pressure/GPa  cycles
   1  -212.09259    194.291         0.058        -1.505      34
   2  -212.10176    192.935        0.0192         0.133      13
   3  -212.10176     193.04        0.0027         0.312      13
   4  -212.08401    194.664        0.1722        -1.948      18
   5  -212.10172    193.187        0.0097        -0.255      14
   6  -212.10182    193.115        0.0028         0.137      16

VASP's OSZICAR for CrGa3O6, on the final 5×5×3 k-mesh:
       N       E                     dE             d eps       ncg     rms          rms(c)
DAV:   1     0.417411802392E+04    0.41741E+04   -0.89320E+04 11368   0.283E+03
DAV:   2     0.754552843151E+03   -0.34196E+04   -0.32525E+04 11662   0.111E+03
DAV:   3    -0.167484115745E+03   -0.92204E+03   -0.85610E+03 18518   0.552E+02
DAV:   4    -0.282407444051E+03   -0.11492E+03   -0.11152E+03 21048   0.229E+02
DAV:   5    -0.288192215284E+03   -0.57848E+01   -0.54934E+01 19888   0.501E+01
DAV:   6    -0.288703267305E+03   -0.51105E+00   -0.48375E+00 21448   0.127E+01    0.465E+01
DAV:   7    -0.211699361392E+03    0.77004E+02   -0.70767E+01 19104   0.888E+01    0.214E+01
DAV:   8    -0.211923551361E+03   -0.22419E+00   -0.10281E+01 20920   0.242E+01    0.161E+01
DAV:   9    -0.211773768230E+03    0.14978E+00   -0.44376E+00 20888   0.178E+01    0.961E+00
DAV:  10    -0.212040015739E+03   -0.26625E+00   -0.15378E+00 19400   0.973E+00    0.462E+00
DAV:  11    -0.212097777237E+03   -0.57761E-01   -0.23070E-01 18576   0.485E+00    0.211E+00
DAV:  12    -0.212107349933E+03   -0.95727E-02   -0.72490E-02 20488   0.229E+00    0.151E+00
DAV:  13    -0.212107816619E+03   -0.46669E-03   -0.15637E-02 19224   0.116E+00    0.144E+00
DAV:  14    -0.212106227174E+03    0.15894E-02   -0.13037E-02 18832   0.100E+00    0.499E-01
DAV:  15    -0.212105299386E+03    0.92779E-03   -0.47445E-03 18728   0.639E-01    0.219E-01
DAV:  16    -0.212105074587E+03    0.22480E-03   -0.20904E-03 19008   0.426E-01    0.253E-01
DAV:  17    -0.212104356120E+03    0.71847E-03   -0.10503E-03 20232   0.202E-01    0.653E-02
DAV:  18    -0.212104868304E+03   -0.51218E-03   -0.55642E-04 20184   0.179E-01    0.240E-01
DAV:  19    -0.212104229134E+03    0.63917E-03   -0.18461E-04 16400   0.638E-02    0.419E-02
DAV:  20    -0.212104782093E+03   -0.55296E-03   -0.55348E-05 14592   0.832E-02    0.257E-01
DAV:  21    -0.212104249336E+03    0.53276E-03   -0.20401E-05 10752   0.387E-02    0.312E-02
DAV:  22    -0.212104464766E+03   -0.21543E-03   -0.68236E-06 10280   0.364E-02    0.126E-01
DAV:  23    -0.212104306073E+03    0.15869E-03   -0.28612E-06  9656   0.265E-02    0.568E-02
DAV:  24    -0.212104313541E+03   -0.74676E-05   -0.20273E-06  9672   0.221E-02    0.611E-02
DAV:  25    -0.212104192748E+03    0.12079E-03   -0.21492E-06  9664   0.234E-02    0.913E-03
DAV:  26    -0.212104165587E+03    0.27161E-04   -0.18206E-06  9536   0.223E-02    0.177E-03
DAV:  27    -0.212104176642E+03   -0.11055E-04   -0.15237E-06  9456   0.193E-02    0.533E-03
DAV:  28    -0.212104171082E+03    0.55601E-05   -0.13849E-06  9280   0.187E-02
   1 F= -.21210417E+03 E0= -.21210417E+03  d E =-.265151E-37  mag=     6.0000

SO3, as DFT relaxed it:
P21/c; a 6.049, b 4.029, c 8.840, α 90.0, β 109.8, γ 90.0
S 4e 0.319 0.524 0.205
O 4e 0.787 0.304 0.940
O 4e 0.202 0.147 0.794
O 4e 0.497 0.726 0.836
S has 4 O at 1.41–1.63 Å.

The relaxation of SO3 on the coarser k-mesh, printed by the script:
step   energy/eV  volume/Å³  force/(eV/Å)  pressure/GPa  cycles
   1  -118.92251    214.047        0.2472        -1.135       9
   2  -118.93753    209.793        0.2448        -0.863      11
   3  -118.95016    202.683        0.0445         -0.02      11
   4  -118.95077    202.613        0.0092         -0.06      10

VASP's OSZICAR for SO3, on the final 6×4×3 k-mesh:
       N       E                     dE             d eps       ncg     rms          rms(c)
DAV:   1    -0.119003082777E+03   -0.11900E+03   -0.23552E+00  5402   0.172E+01    0.191E+00
DAV:   2    -0.118947590668E+03    0.55492E-01   -0.22400E-01  5824   0.368E+00    0.140E+00
DAV:   3    -0.118950010397E+03   -0.24197E-02   -0.46090E-02  5918   0.125E+00    0.947E-01
DAV:   4    -0.118951184773E+03   -0.11744E-02   -0.79509E-03  6344   0.914E-01    0.197E-01
DAV:   5    -0.118950331624E+03    0.85315E-03   -0.31835E-03  6104   0.633E-01    0.461E-02
DAV:   6    -0.118950333959E+03   -0.23349E-05   -0.36402E-04  5264   0.135E-01    0.338E-02
DAV:   7    -0.118950338743E+03   -0.47841E-05   -0.29320E-05  5104   0.400E-02
   1 F= -.11895034E+03 E0= -.11895034E+03  d E =-.764413E-18
